# A comparison of magnetic orders under pressure for S3: K4CrIr2O8

Its self-consistent runs, the preliminary ones and those for corrections included. Energies and band edges depend on the cutoff and k-points, and different programs and functionals share no zero. A gap that is reported also takes in k-points off these meshes
| Program | Functional | Cutoff (eV) | Cell | Å³/atom | k-points | Energy (eV) | Band edges on its mesh (eV) | Pressure (GPa) | Largest force (eV/Å) |
| --- | --- | --- | --- | --- | --- | --- | --- | --- | --- |
| Our DFT code | r2scan+rvv10 (spin) | 500 | K8Cr2Ir4O16 | 17.872 | 27 | −75978.67180 | 6.5193 6.9380 | −0.220 | 0.0022 |
| Our DFT code | r2scan+rvv10 (spin) | 500 | K8Cr2Ir4O16 | 18.051 | 27 | −75978.63613 | 6.3906 6.8023 | −0.880 | 0.0019 |
| Our DFT code | r2scan+rvv10 (spin) | 500 | K8Cr2Ir4O16 | 18.051 | 27 | −75978.65528 | 6.4371 6.8583 | −0.539 | 0.0016 |
| Our DFT code | r2scan+rvv10 (spin) | 500 | K8Cr2Ir4O16 | 18.051 | 27 | −75978.65645 | 6.4287 6.8416 | −0.393 | 0.0004 |
| Our DFT code | r2scan+rvv10 (spin) | 500 | K8Cr2Ir4O16 | 17.872 | 27 | −75978.66823 | 6.5210 6.9418 | −0.167 | 0.0010 |
| Our DFT code | r2scan+rvv10 (spin) | 500 | K8Cr2Ir4O16 | 17.518 | 27 | −75978.67394 | 6.7093 7.1371 | 0.269 | 0.0022 |
| Our DFT code | r2scan+rvv10 (spin) | 500 | K8Cr2Ir4O16 | 18.233 | 27 | −75978.63801 | 6.3331 6.7430 | −0.669 | 0.0018 |
| Our DFT code | r2scan+rvv10 (spin) | 500 | K8Cr2Ir4O16 | 17.518 | 55 | −75978.67390 | 6.7074 7.1355 | 0.269 | 0.0021 |
| Our DFT code | r2scan+rvv10 (spin) | 500 | K8Cr2Ir4O16 | 17.872 | 55 | −75978.67184 | 6.5174 6.9366 | −0.220 | 0.0022 |
| Our DFT code | r2scan+rvv10 (spin) | 500 | K8Cr2Ir4O16 | 18.233 | 55 | −75978.63799 | 6.3311 6.7418 | −0.669 | 0.0018 |
| Our DFT code | r2scan+rvv10 (spin) | 500 | K8Cr2Ir4O16 | 17.518 | 55 | −75978.61735 |  | 0.466 | 0.6476 |
| Our DFT code | r2scan+rvv10 (spin) | 500 | K8Cr2Ir4O16 | 17.872 | 55 | −75978.61866 |  | −0.017 | 0.6739 |
| Our DFT code | r2scan+rvv10 (spin) | 500 | K8Cr2Ir4O16 | 18.233 | 55 | −75978.58896 |  | −0.457 | 0.7033 |
